# Charges and bonding: Ho2Re3H18, polymorph S24

Calculated with VASP (r²SCAN+rVV10, r²SCAN and HSE06).

The nominal charges in Ho2Re3H18 are Ho +3, Re +4 and H -1.

Charges and bonding of Ho2Re3H18 in polymorph S24
Structure: S24 (P1), 46 atoms
4f electrons kept in the core: Ho
Method: Bader basins of the density in r²SCAN with rVV10, by critic2

Bader charges (e) and basin volumes (Å³), as each element's mean (± is the change with lighter settings and to HSE06, and at least 0.01)
Ho: +1.90 ± 0.01, nominal charge +3, volume 14.7, sites from +1.89 to +1.91
Re: +0.73 ± 0.07, nominal charge +4, volume 14.7, sites from +0.64 to +0.83
H: -0.33 ± 0.01, nominal charge -1, volume 5.3, sites from -0.41 to -0.19
Nominal charges are assumed with the formula, for every polymorph alike, and need not be this structure's oxidation states

Hirshfeld charges (e), as each element's mean
Ho +0.58, Re -0.02, H -0.06

Least density on the line between neighbours (e/Å³), as a mean, with their mean distance and the ELF there
Re–H: 0.71 at 1.78 Å, ELF 0.49
Ho–H: 0.17 at 2.45 Å, ELF 0.14

Range of the smooth density's electrostatic energy at the nuclei, among each element's sites (eV; not core levels: no exchange, correlation or one-centre terms)
Ho 0.15, Re 0.24, H 1.81

Wall time and hardware
Rough PBE steps, only to start the orbitals (for the charges; the 2 starts that it took to settle the electrons), in VASP at 600 eV, 46 atoms of S24 (P1), 23 k-points, 123 bands: 255 s on 16 CPU cores (Intel(R) Xeon(R) Processor)
r²SCAN+rVV10, self-consistent (for the charges; the 3 passes that it took to settle the electrons), in VASP at 600 eV, 46 atoms of S24 (P1), 23 k-points, 123 bands: 1413 s on 16 CPU cores (Intel(R) Xeon(R) Processor)
Rough PBE steps, only to start the orbitals (for the charges), in VASP at 600 eV, 46 atoms of S24 (P1), 23 k-points, 124 bands: 89 s on 16 CPU cores (Intel(R) Xeon(R) Processor)
r²SCAN+rVV10, self-consistent (for the charges), in VASP at 600 eV, 46 atoms of S24 (P1), 23 k-points, 124 bands: 243 s on 16 CPU cores (Intel(R) Xeon(R) Processor)
r²SCAN+rVV10, ELF of converged orbitals (for the charges), in VASP at 600 eV, 46 atoms of S24 (P1), 23 k-points, 124 bands: 6 s on 16 CPU cores (Intel(R) Xeon(R) Processor)
Rough PBE steps, only to start the orbitals (for the charges' error bars), in VASP at 500 eV, 46 atoms of S24 (P1), 8 k-points, 117 bands: 13 s on 60 CPU cores (AMD EPYC)
r²SCAN, self-consistent (for the charges' error bars), in VASP at 500 eV, 46 atoms of S24 (P1), 8 k-points, 117 bands: 18 s on 60 CPU cores (AMD EPYC)
HSE06, self-consistent from converged r²SCAN orbitals (for the charges' error bars), in VASP at 500 eV, 46 atoms of S24 (P1), 8 k-points, 90 bands: 266 s on 60 CPU cores (AMD EPYC)
Bader basins in critic2, 46 atoms of S24 (P1), grid 72×120×144: 2.8 s with 16 CPU threads (Intel(R) Xeon(R) Processor)
Hirshfeld charges in critic2, 46 atoms of S24 (P1), grid 72×120×144: 11.8 s with 16 CPU threads (Intel(R) Xeon(R) Processor)
